# The insertion of one atom for S2: LuTa3SeBr22

Its self-consistent runs, the preliminary ones and those for corrections included. Energies and band edges depend on the cutoff and k-points, and different programs and functionals share no zero
| Program | Functional | Cutoff (eV) | Cell | Å³/atom | k-points | Energy (eV) | Pressure (GPa) | Largest force (eV/Å) |
| --- | --- | --- | --- | --- | --- | --- | --- | --- |
| VASP | r2scan+rvv10 | 600 | Lu1Ta3Se1Br22Li1 | 31.126 | 5 | −525.46802 | 0.073 | 0.2658 |
| VASP | r2scan+rvv10 (spin) | 600 | Lu1Ta3Se1Br22Li1 | 31.126 | 5 | −525.61011 | 0.094 | 0.2477 |
| VASP | r2scan+rvv10 (spin) | 600 | Lu1Ta3Se1Br22Li1 | 31.126 | 5 | −525.61011 | 0.089 | 0.2470 |
| VASP | r2scan+rvv10 (spin) | 600 | Lu1Ta3Se1Br22Li1 | 31.254 | 5 | −525.64640 | 0.011 | 0.0177 |
| VASP | r2scan+rvv10 | 600 | Lu1Ta3Se1Br22Li1 | 30.595 | 5 | −525.49477 | 0.137 | 0.2940 |
| VASP | r2scan+rvv10 (spin) | 600 | Lu1Ta3Se1Br22Li1 | 30.595 | 5 | −525.61862 | 0.168 | 0.3185 |
| VASP | r2scan+rvv10 (spin) | 600 | Lu1Ta3Se1Br22Li1 | 30.595 | 5 | −525.61862 | 0.166 | 0.3196 |
| VASP | r2scan+rvv10 (spin) | 600 | Lu1Ta3Se1Br22Li1 | 31.033 | 5 | −525.66165 | −0.012 | 0.0141 |
| VASP | r2scan+rvv10 (spin) | 600 | Lu1Ta3Se1Br22Li1 | 31.002 | 5 | −525.66171 | 0.004 | 0.0101 |
| VASP | r2scan+rvv10 (spin) | 600 | Lu1Ta3Se1Br22Li1 | 31.017 | 5 | −525.66185 | 0.013 | 0.0114 |
| VASP | r2scan+rvv10 (spin) | 600 | Lu1Ta3Se1Br22Li1 | 31.072 | 5 | −525.66169 | −0.013 | 0.0158 |
| VASP | r2scan+rvv10 (spin) | 600 | Lu1Ta3Se1Br22Li1 | 31.017 | 5 | −525.66189 | −0.005 | 0.0109 |
| VASP | r2scan+rvv10 (spin) | 600 | Lu1Ta3Se1Br22Li1 | 31.017 | 10 | −525.66574 | 0.014 | 0.0111 |
| VASP | r2scan+rvv10 | 600 | Lu1Ta3Se1Br22 | 31.149 | 5 | −518.90914 | −0.002 | 0.0074 |
| VASP | r2scan+rvv10 | 600 | Lu1Ta3Se1Br22 | 31.149 | 10 | −518.91273 | 0.013 | 0.0068 |
| VASP | r2scan+rvv10 (spin) | 600 | Lu1Ta3Se1Br22 | 31.139 | 5 | −518.90922 | 0.006 | 0.0053 |
| VASP | r2scan+rvv10 (spin) | 600 | Lu1Ta3Se1Br22 | 31.141 | 5 | −518.90922 | 0.006 | 0.0051 |
| VASP | r2scan+rvv10 | 600 | Lu1Ta3Se1Br22 | 31.139 | 10 | −518.91278 | 0.020 | 0.0061 |
